# Carrier masses: Au5I4Cl, polymorph S531

The nominal charges in Au5I4Cl are Au +1, I -1 and Cl -1.

Band edges (VASP, r²SCAN without spin–orbit coupling; interpolated by BoltzTraP2)
| State | Share that it stands for at 300 K | k-points | Valence top (eV) | Conduction bottom (eV) | Gap (eV) | Fit's miss at held-out points (meV) |
| --- | --- | --- | --- | --- | --- | --- |
| S531 | 1.00 | 98 | 3.910 | 4.971 | 1.061 | 6.2 |

Effective masses at 300 K and a net doping of 10¹⁷ per cm³, in mₑ (BoltzTraP2; the conductivity mass is the harmonic mean of three perpendicular axes; k and [u v w], a lattice direction within 8°, refer to the cell that was run, which may be oblique and unlike the conventional one, and directions in round brackets are Cartesian in its frame; ± is the largest change with a tenth of the k-points left out)
| State | Carriers | Edge's character in the run that relaxed the cell | Edge at k | Valleys there, with spin | Band's width (eV) | Conductivity mass | Lightest | Heaviest | Density-of-states mass |
| --- | --- | --- | --- | --- | --- | --- | --- | --- | --- |
| S531 | holes | Au d 54%, I p 42% | (0, 0, 0.5) | 2 | 1.16 | 0.589 ± 0.004 | 0.31 along [1 1 0] | over 30 along [0 0 1] | 0.63 |
| S531 | electrons | Au s 27%, Au d 24%, Cl p 17%, I p 13% | (−0.071, 0.464, 0) | 8 | 0.72 | 1.17 ± 0.01 | 0.60 along [1 1 0] | over 30 along [0 0 1] | 2.5 |

The undoped crystal, with the gap for atoms at rest widened by 0.97 eV, as the dielectric-dependent hybrid of r²SCAN widens it
| State | T (K) | Gap (eV) | N_c (per cm³) | N_v (per cm³) | Carriers of each kind (per cm³) |
| --- | --- | --- | --- | --- | --- |
| S531 | 300 | 2.03 | 9.8×10¹⁹ | 1.3×10¹⁹ | 320 |
| S531 | 600 | 2.03 | 2.5×10²⁰ | 3.3×10¹⁹ | 2.7×10¹¹ |
| S531 | 900 | 2.03 | 4.1×10²⁰ | 6.5×10¹⁹ | 3.4×10¹⁴ |

The doped crystal at 300 K with one time between collisions (none for a conductivity mass over 3, and no Hall factor across an axis with such a mass)
| State | Carriers | Hall factor at 10¹⁷, for a field along the lightest, middle and heaviest axes |
| --- | --- | --- |
| S531 | holes | none, none, 1.00 |
| S531 | electrons | none, none, 0.83 |

No mobility from the Boltzmann equation
For holes and electrons: It would need the static permittivity and the elastic constants of this cell from DFT.

Wall time and hardware
VASP, r²SCAN, the density and the bands at 98 k-points, with their fit; 20 atoms; 1599 s on 16 CPUs (AMD EPYC)
BoltzTraP2, four fits of the bands with their transport sums; 20 atoms; 7 s on 4 CPUs (AMD EPYC)
BoltzTraP2, one fit with the sums for the Hall factor; 20 atoms; 5 s on 16 CPUs (AMD EPYC)
